# Inelastic neutron scattering: Mn2Zn3Cu2Ni2Cl18, polymorph S1409

The nominal charges in Mn2Zn3Cu2Ni2Cl18 are Mn +2, Zn +2, Cu +2, Ni +2 and Cl -1.

Inelastic neutron scattering of polymorph S1409: peaks of a powder's coherent one-phonon spectrum at 20 K, from the learned potential's phonons, averaged over Q from 2 to 10 1/Å
A peak is a bin, 0.51 meV wide, that stands over three combined standard errors above the dip between it and any higher one. The search starts after the first bin that lies wholly above 0.1 THz, and at most the ten highest are listed.
| Energy (meV) | THz | S (fm² per meV and atom) | Standard error of S over ten batches of directions |
| --- | --- | --- | --- |
| 6.4 | 1.55 | 0.3822 | ±0.0179 |
| 12.1 | 2.92 | 0.2776 | ±0.0056 |
| 16.2 | 3.92 | 0.2728 | ±0.0016 |
| 19.3 | 4.66 | 0.3626 | ±0.0064 |
| 21.3 | 5.16 | 0.2813 | ±0.0057 |
| 22.4 | 5.41 | 0.3003 | ±0.0038 |
| 26.5 | 6.41 | 0.1743 | ±0.0027 |
| 31.1 | 7.53 | 0.3346 | ±0.0072 |
| 38.3 | 9.27 | 0.0238 | ±0.0013 |
| 39.4 | 9.52 | 0.0797 | ±0.0034 |

Limits and warnings
The bars cover the sampling alone. Incoherent scattering, absorption, scattering by several phonons and the modes' widths are left out, as is which Q and E an instrument can reach.
In S1409 42% of the rms force at 600 K isn't harmonic, so its values at that temperature and above are rough.
For Zn in S1409 41% of the rms force isn't harmonic at 300 K, so that element's motion is rough from there.
No separate long-range electric term is added to the phonons, so the splitting of longitudinal from transverse optical modes is missing at Γ and rough near it.
The potential has no spins, and magnetic scattering is left out.

Wall time and hardware
The phonons, the pair distributions and the neutron spectra together, in the learned potential, for S1409 (54 atoms in the cell): 33 s on one H100 and 20 CPU cores, both shared with up to five other calculations.
